# Phonons of CaCl2 in DFT: K2Na2Ca10Ag3HgCl28

Calculated with VASP (r²SCAN+rVV10) and phonopy.

## The displacements

| Run | Atom | Displacement (Å) | Energy above the undisplaced cell (meV) | Restoring force over displacement (eV/Å²) | Electronic steps |
| --- | --- | --- | --- | --- | --- |
| 1 | Cl 1 | 0.0000 0.0000 −0.0200 | 0.77 | 4.253 | 9 |
| 2 | Cl 1 | 0.0000 0.0177 −0.0094 | 0.65 | 3.457 | 9 |
| 3 | Cl 1 | 0.0178 0.0000 0.0092 | 0.86 | 4.121 | 9 |
| 4 | Cl 33 | 0.0000 0.0000 −0.0200 | 0.99 | 3.614 | 9 |
| 5 | Cl 33 | 0.0000 0.0177 −0.0094 | 1.23 | 5.718 | 9 |
| 6 | Cl 33 | 0.0178 0.0000 0.0092 | 0.69 | 3.085 | 9 |
| 7 | Ca 65 | 0.0000 0.0000 −0.0200 | 1.14 | 5.386 | 9 |
| 8 | Ca 65 | 0.0000 0.0177 −0.0094 | 1.22 | 5.099 | 9 |
| 9 | Ca 65 | 0.0178 0.0000 0.0092 | 0.82 | 4.665 | 9 |
| 10 | Cl 1 | 0.0000 0.0000 0.0200 | 0.95 | 4.251 | 9 |
| 11 | Cl 1 | 0.0000 −0.0177 0.0094 | 0.76 | 3.449 | 9 |
| 12 | Cl 1 | −0.0178 0.0000 −0.0092 | 0.83 | 4.186 | 9 |
| 13 | Cl 33 | 0.0000 0.0000 0.0200 | 0.50 | 3.729 | 9 |
| 14 | Cl 33 | 0.0000 −0.0177 0.0094 | 1.06 | 5.632 | 9 |
| 15 | Cl 33 | −0.0178 0.0000 −0.0092 | 0.58 | 3.132 | 9 |
| 16 | Ca 65 | 0.0000 0.0000 0.0200 | 1.03 | 5.324 | 9 |
| 17 | Ca 65 | 0.0000 −0.0177 0.0094 | 0.86 | 5.180 | 9 |
| 18 | Ca 65 | −0.0178 0.0000 −0.0092 | 1.07 | 4.632 | 9 |

## The run that the report quotes

```
DAV:   3    -0.100945706155E+04    0.90759E-02   -0.55393E-02  1552   0.908E-01    0.411E+00
DAV:   4    -0.100944950429E+04    0.75573E-02   -0.60730E-02  1552   0.527E-01    0.126E+00
DAV:   5    -0.100945042747E+04   -0.92319E-03   -0.90808E-03  1648   0.240E-01    0.209E-01
DAV:   6    -0.100945040575E+04    0.21726E-04   -0.22127E-04  1656   0.550E-02    0.120E-01
DAV:   7    -0.100945039706E+04    0.86829E-05   -0.17965E-04  1592   0.313E-02    0.295E-02
DAV:   8    -0.100945040794E+04   -0.10877E-04   -0.11914E-05   896   0.106E-02    0.826E-03
DAV:   9    -0.100945040756E+04    0.38462E-06   -0.29128E-06   736   0.755E-03
   1 F= -.10094504E+04 E0= -.10094504E+04  d E =-.209177E-25
```

```
  FREE ENERGIE OF THE ION-ELECTRON SYSTEM (eV)
  ---------------------------------------------------
  free  energy   TOTEN  =     -1009.45040756 eV

  energy  without entropy=    -1009.45040756  energy(sigma->0) =    -1009.45040756
 POSITION                                       TOTAL-FORCE (eV/Angst)
 -----------------------------------------------------------------------------------
      9.95180      6.85353     -5.04729        -0.001149      0.004606     -0.014215
      3.32743      6.85353     -5.04729         0.002167      0.001417     -0.003763
      9.95180      6.85353    -11.91289         0.000429      0.001478     -0.001394
      3.32743      6.85353    -11.91289        -0.000891      0.000759     -0.005117
      6.63961     12.51435    -15.54948         0.001317     -0.000364      0.004673
      0.01525     12.51435    -15.54948         0.001735     -0.002044      0.004414
      6.63961     12.51435     -8.68389         0.000730     -0.001288      0.004573
      0.01525     12.51435     -8.68389         0.000570      0.000439      0.005490
     13.23348      6.05839     -1.61450        -0.010134     -0.006068     -0.022633
      6.60911      6.05839     -1.61450        -0.004131     -0.000824     -0.005000
     13.23348      6.05839     -8.48009        -0.001923     -0.001740     -0.001173
      6.60911      6.05839     -8.48009         0.000166     -0.001442     -0.003473
      9.92130      0.39757     -5.25109        -0.000405      0.002287      0.002417
      3.29693      0.39757     -5.25109        -0.000881      0.000711      0.004655
      9.92130      0.39757      1.61450        -0.001452      0.000443      0.005487
      3.29693      0.39757    -12.11668        -0.001213      0.001044      0.004529
      9.92130      6.05839     -1.81830         0.005440     -0.003544     -0.007330
      3.29693      6.05839     -1.81830        -0.002414     -0.001403      0.005176
      9.92130      6.05839     -8.68389        -0.000604     -0.002408      0.007840
      3.29693      6.05839     -8.68389         0.001858     -0.000993      0.003344
     13.23348      0.39757     -5.04729        -0.001464      0.002134     -0.005790
      6.60911      0.39757     -5.04729        -0.001133      0.000976     -0.005035
     13.23348      0.39757      1.81830        -0.000854      0.000144     -0.003932
      6.60911      0.39757      1.81830        -0.001229      0.000688     -0.004352
      6.63961      6.85353     -5.25109         0.003297      0.000672      0.003739
      0.01525      6.85353     -5.25109         0.001752      0.001357      0.008187
      6.63961      6.85353    -12.11668         0.000321      0.001235      0.004975
      0.01525      6.85353    -12.11668         0.006615      0.009012     -0.009019
      9.95180     12.51435     -1.61450         0.001456      0.000228     -0.004227
      3.32743     12.51435    -15.34568         0.001301     -0.000932     -0.004666
      9.95180     12.51435     -8.48009         0.000263     -0.002684     -0.004058
      3.32743     12.51435     -8.48009         0.000798     -0.000508     -0.004486
     10.97290      2.63304     -2.66925        -0.006728      0.015436      0.003199
      4.34854      2.63304     -2.66925        -0.010004      0.001861      0.012505
     10.97290      2.63304      4.19635        -0.009346      0.001834      0.015550
      4.34854      2.63304     -9.53484        -0.009756      0.001856      0.012016
      7.66072      3.82292     -4.19635        -0.008469     -0.001176     -0.015350
      1.03636      3.82292     -4.19635        -0.009925     -0.002973     -0.010854
      7.66072      3.82292    -11.06194        -0.010290     -0.002937     -0.011166
      1.03636      3.82292    -11.06194        -0.008235     -0.000878     -0.019763
     12.21237     10.27888     -6.10204         0.009819     -0.004240      0.012289
      5.58801     10.27888     -6.10204         0.010197     -0.002257      0.012938
     12.21237     10.27888      0.76355         0.010419     -0.000391      0.013726
      5.58801     10.27888    -12.96763         0.009738     -0.002146      0.012928
      8.90019      9.08900     -0.76355         0.008061      0.005096     -0.012159
      2.27583      9.08900    -14.49473         0.009149      0.001752     -0.012278
      8.90019      9.08900     -7.62914         0.010688      0.000874     -0.011988
      2.27583      9.08900     -7.62914         0.010553      0.003406     -0.012399
      8.90019     10.27888     -4.19635         0.009881     -0.002509     -0.012974
      2.27583     10.27888    -17.92753         0.009770     -0.001735     -0.012204
      8.90019     10.27888    -11.06194         0.009681     -0.001566     -0.012086
      2.27583     10.27888    -11.06194         0.009555     -0.001728     -0.012893
     12.21237      9.08900     -2.66925         0.010025      0.005414      0.009748
      5.58801      9.08900     -2.66925         0.009500      0.002561      0.012438
     12.21237      9.08900     -9.53484         0.009622      0.001277      0.014054
      5.58801      9.08900     -9.53484         0.010135      0.002211      0.012645
      7.66072      2.63304     -0.76355        -0.011710      0.001214     -0.012617
      1.03636      2.63304    -14.49473        -0.011862      0.003486     -0.011177
      7.66072      2.63304     -7.62914        -0.007891      0.003736     -0.011771
      1.03636      2.63304     -7.62914        -0.008087      0.000259     -0.013259
     10.97290      3.82292     -6.10204        -0.017845     -0.014567     -0.018925
      4.34854      3.82292     -6.10204        -0.008464     -0.002625      0.012845
     10.97290      3.82292      0.76355        -0.009724     -0.002728      0.015696
      4.34854      3.82292    -12.96763        -0.010756     -0.001796      0.012672
     11.74197      5.01127     -3.76758         0.007303     -0.009549      0.110115
      5.11761      5.01127     -3.74758         0.005600     -0.009028      0.003096
     11.74197      5.01127      3.11802         0.006161     -0.008907     -0.003752
      5.11761      5.01127    -10.61317         0.006158     -0.009002      0.003094
      8.42979      1.44469     -3.11802         0.009892      0.010720      0.000697
      1.80542      1.44469     -3.11802         0.006369      0.009006     -0.004110
      8.42979      1.44469     -9.98361         0.005250      0.008629     -0.004243
      1.80542      1.44469     -9.98361         0.004933      0.008256      0.000681
     11.44330      7.90065     -0.31478        -0.004820      0.000249     -0.004098
      4.81894      7.90065    -14.04596        -0.004137      0.008962      0.001810
     11.44330      7.90065     -7.18037        -0.006733      0.015827     -0.004017
      4.81894      7.90065     -7.18037        -0.007672      0.009228      0.001775
      8.13112     11.46723     -6.55081        -0.005764     -0.007887     -0.002872
      1.50676     11.46723     -6.55081        -0.005667     -0.010915     -0.002583
      8.13112     11.46723    -13.41640        -0.005740     -0.011109     -0.002764
      1.50676     11.46723    -13.41640        -0.005643     -0.007981     -0.002648
      8.13112      7.90065     -3.11802        -0.004558      0.006744      0.005930
      1.50676      7.90065    -16.84920        -0.005618      0.009508     -0.004980
      8.13112      7.90065     -9.98361        -0.006288      0.009725     -0.004681
      1.50676      7.90065     -9.98361        -0.008131      0.006023      0.008228
     11.44330     11.46723     -3.74758        -0.005515     -0.009901      0.003153
      4.81894     11.46723     -3.74758        -0.005831     -0.009341      0.002458
     11.44330     11.46723    -10.61317        -0.005991     -0.008667      0.003067
      4.81894     11.46723    -10.61317        -0.005675     -0.009139      0.002590
      8.42979      5.01127     -6.55081        -0.005793     -0.007369     -0.005759
      1.80542      5.01127     -6.55081        -0.000054     -0.006894     -0.008200
      8.42979      5.01127      0.31478         0.010879     -0.007522     -0.008282
      1.80542      5.01127    -13.41640         0.013946     -0.010685     -0.005723
     11.74197      1.44469     -0.31478         0.005018      0.014511     -0.002057
      5.11761      1.44469     -0.31478         0.007089      0.009354      0.001925
     11.74197      1.44469     -7.18037         0.008516     -0.001309     -0.001885
      5.11761      1.44469     -7.18037         0.004475      0.009055      0.002817
 -----------------------------------------------------------------------------------
    total drift:                                0.000343     -0.000047     -0.000315
```

## Frequencies at the wave vectors that the supercell holds, in THz

(0.500, 0.000, 0.000): 1.63 1.63 1.82 1.82 2.40 2.40 2.50 2.50 2.58 2.58 2.63 2.63 2.78 2.78 2.89 2.89 3.08 3.08 3.59 3.59 3.70 3.70 3.87 3.87 4.39 4.39 4.47 4.47 4.51 4.51 4.65 4.65 4.79 4.79 4.84 4.84 5.14 5.14 5.27 5.27 5.32 5.32 5.46 5.46 5.76 5.76 5.87 5.87 6.01 6.01 6.07 6.07 6.16 6.16 6.55 6.55 6.72 6.72 6.87 6.87 6.95 6.95 7.14 7.14 7.46 7.46 7.50 7.50 8.22 8.22 8.31 8.31

(−0.250, 0.500, 0.500): 2.03 2.03 2.03 2.03 2.29 2.29 2.29 2.29 2.72 2.72 2.72 2.72 3.02 3.02 3.02 3.02 3.22 3.22 3.22 3.22 3.67 3.67 3.67 3.67 4.13 4.13 4.13 4.13 4.44 4.44 4.44 4.44 4.77 4.77 4.77 4.77 5.11 5.11 5.11 5.11 5.46 5.46 5.46 5.46 5.71 5.71 5.71 5.71 6.09 6.09 6.09 6.09 6.47 6.47 6.47 6.47 6.90 6.90 6.90 6.90 7.19 7.19 7.19 7.19 7.38 7.38 7.38 7.38 8.26 8.26 8.26 8.26

Further known sources of error: the phonons' missing dipole–dipole term.
